# Excerpts of the DFT runs: Na2Cu4TeCl8

Calculated with VASP (r²SCAN+rVV10).

The nominal charges in Na2Cu4TeCl8 are Na +1, Cu +2, Te -2 and Cl -1.

VASP, the last line of OSZICAR for every state that had DFT:
polymorph S777, state S777, 15 atoms: 1 F= -.13529888E+03 E0= -.13529359E+03  d E =-.105928E-01  mag=     1.3267
    E0 / atoms = -135.29359 / 15 = -9.01957 eV
polymorph S4, state S4, 30 atoms: 1 F= -.26965490E+03 E0= -.26965490E+03  d E =-.193587E-29
    E0 / atoms = -269.65490 / 30 = -8.98850 eV
polymorph S1, state S1, 30 atoms: 1 F= -.26963113E+03 E0= -.26963113E+03  d E =-.318980E-28
    E0 / atoms = -269.63113 / 30 = -8.98770 eV
polymorph S39, state S39, 30 atoms: 1 F= -.26958930E+03 E0= -.26958930E+03  d E =-.113985E-19
    E0 / atoms = -269.58930 / 30 = -8.98631 eV
polymorph S5, state S5, 30 atoms: 1 F= -.26958745E+03 E0= -.26958745E+03  d E =-.148724E-19
    E0 / atoms = -269.58745 / 30 = -8.98625 eV
polymorph S6, state S6, 30 atoms: 1 F= -.26957115E+03 E0= -.26957115E+03  d E =-.252336E-11
    E0 / atoms = -269.57115 / 30 = -8.98570 eV
polymorph S24, state S24, 60 atoms: 1 F= -.53910648E+03 E0= -.53910648E+03  d E =-.347608E-11
    E0 / atoms = -539.10648 / 60 = -8.98511 eV
polymorph S533, state S533, 45 atoms: 1 F= -.40431949E+03 E0= -.40431949E+03  d E =-.270102E-18
    E0 / atoms = -404.31949 / 45 = -8.98488 eV
polymorph S3, state S3, 30 atoms: 1 F= -.26953562E+03 E0= -.26953562E+03  d E =-.685446E-26
    E0 / atoms = -269.53562 / 30 = -8.98452 eV
polymorph F2, state F2-1, 30 atoms: 1 F= -.26949512E+03 E0= -.26949512E+03  d E =-.719544E-29
    E0 / atoms = -269.49512 / 30 = -8.98317 eV
polymorph S14, state S14, 60 atoms: 1 F= -.53885294E+03 E0= -.53885294E+03  d E =-.156717E-26
    E0 / atoms = -538.85294 / 60 = -8.98088 eV
polymorph S75, state S75, 30 atoms: 1 F= -.26936722E+03 E0= -.26936722E+03  d E =-.275801E-14
    E0 / atoms = -269.36722 / 30 = -8.97891 eV
polymorph F1, state F1-1, 15 atoms: 1 F= -.13466367E+03 E0= -.13466367E+03  d E =-.797921E-16
    E0 / atoms = -134.66367 / 15 = -8.97758 eV
polymorph S290, state S290, 60 atoms: 1 F= -.53853620E+03 E0= -.53853620E+03  d E =-.102215E-12
    E0 / atoms = -538.53620 / 60 = -8.97560 eV
polymorph S187, state S187, 60 atoms: 1 F= -.53846139E+03 E0= -.53846139E+03  d E =-.230353E-17
    E0 / atoms = -538.46139 / 60 = -8.97436 eV
polymorph S199, state S199, 15 atoms: 1 F= -.13457462E+03 E0= -.13457462E+03  d E =-.106522E-15
    E0 / atoms = -134.57462 / 15 = -8.97164 eV
polymorph F2, state F2-22, 30 atoms: 1 F= -.26914091E+03 E0= -.26914091E+03  d E =-.214033E-29
    E0 / atoms = -269.14091 / 30 = -8.97136 eV
polymorph F1, state F1-3, 30 atoms: 1 F= -.26910980E+03 E0= -.26910980E+03  d E =-.260532E-11
    E0 / atoms = -269.10980 / 30 = -8.97033 eV
polymorph S954, state S954, 15 atoms: 1 F= -.13453936E+03 E0= -.13453936E+03  d E =-.743813E-12
    E0 / atoms = -134.53936 / 15 = -8.96929 eV
polymorph S165, state S165, 30 atoms: 1 F= -.26907258E+03 E0= -.26907258E+03  d E =-.835636E-19
    E0 / atoms = -269.07258 / 30 = -8.96909 eV
polymorph F1, state F1-5, 30 atoms: 1 F= -.26904961E+03 E0= -.26904961E+03  d E =-.351673E-22
    E0 / atoms = -269.04961 / 30 = -8.96832 eV
polymorph F1, state F1-SQS, 30 atoms: 1 F= -.26822499E+03 E0= -.26822499E+03  d E =-.465372E-16
    E0 / atoms = -268.22499 / 30 = -8.94083 eV
The same for the competing phases that are in no reaction up to 1200 K:
Cl2 (a lone molecule), 2 atoms: 1 F= -.11448262E+02 E0= -.11448262E+02  d E =-.978963E-17
    E0 / atoms = -11.44826 / 2 = -5.72413 eV
Cl2Cu (a lone molecule), 3 atoms: 1 F= -.22379130E+02 E0= -.22379130E+02  d E =-.417481E-16  mag=     1.0000
    E0 / atoms = -22.37913 / 3 = -7.45971 eV
ClNa (a lone molecule), 2 atoms: 1 F= -.10822634E+02 E0= -.10822634E+02  d E =-.920278E-13
    E0 / atoms = -10.82263 / 2 = -5.41132 eV
ClCu (a lone molecule), 2 atoms: 1 F= -.14754156E+02 E0= -.14754156E+02  d E =-.369087E-16
    E0 / atoms = -14.75416 / 2 = -7.37708 eV

VASP's OSZICAR for state S777:
       N       E                     dE             d eps       ncg     rms          rms(c)
DAV:   1     0.115471085122E+04    0.11547E+04   -0.57051E+04 28472   0.139E+03
DAV:   2     0.546303406400E+00   -0.11542E+04   -0.10376E+04 32928   0.374E+02
DAV:   3    -0.152478111891E+03   -0.15302E+03   -0.14611E+03 34936   0.152E+02
DAV:   4    -0.166803136551E+03   -0.14325E+02   -0.14156E+02 45264   0.496E+01
DAV:   5    -0.167143823487E+03   -0.34069E+00   -0.33922E+00 35376   0.779E+00
DAV:   6    -0.167175734853E+03   -0.31911E-01   -0.31897E-01 51176   0.223E+00    0.201E+01
DAV:   7    -0.136122065745E+03    0.31054E+02   -0.39223E+01 38272   0.500E+01    0.241E+01
DAV:   8    -0.135882105214E+03    0.23996E+00   -0.38002E+00 38824   0.148E+01    0.173E+01
DAV:   9    -0.135524742260E+03    0.35736E+00   -0.21970E+00 45832   0.146E+01    0.120E+01
DAV:  10    -0.135374685000E+03    0.15006E+00   -0.19517E+00 42760   0.127E+01    0.564E+00
DAV:  11    -0.135321407063E+03    0.53278E-01   -0.39222E-01 45960   0.683E+00    0.325E+00
DAV:  12    -0.135311976962E+03    0.94301E-02   -0.19468E-01 48136   0.450E+00    0.264E+00
DAV:  13    -0.135305576832E+03    0.64001E-02   -0.91882E-02 46480   0.319E+00    0.202E+00
DAV:  14    -0.135300352779E+03    0.52241E-02   -0.40462E-02 41600   0.223E+00    0.861E-01
DAV:  15    -0.135299687474E+03    0.66530E-03   -0.20230E-02 49616   0.151E+00    0.492E-01
DAV:  16    -0.135299242075E+03    0.44540E-03   -0.61110E-03 43088   0.791E-01    0.243E-01
DAV:  17    -0.135299132133E+03    0.10994E-03   -0.79665E-04 45280   0.233E-01    0.138E-01
DAV:  18    -0.135298939884E+03    0.19225E-03   -0.47227E-04 41640   0.217E-01    0.653E-02
DAV:  19    -0.135298916279E+03    0.23605E-04   -0.25234E-04 39256   0.772E-02    0.465E-02
DAV:  20    -0.135298895803E+03    0.20477E-04   -0.63877E-05 41376   0.622E-02    0.221E-02
DAV:  21    -0.135298885463E+03    0.10340E-04   -0.21248E-05 36104   0.294E-02    0.124E-02
DAV:  22    -0.135298883852E+03    0.16103E-05   -0.85612E-06 28536   0.203E-02
   1 F= -.13529888E+03 E0= -.13529358E+03  d E =-.105990E-01  mag=     1.3265

VASP's OUTCAR for state S777, positions and forces, with the atoms in the order Na Na Cl Cl Cl Cl Cl Cl Cl Cl Cu Cu Cu Cu Te:
 POSITION                                       TOTAL-FORCE (eV/Angst)
 -----------------------------------------------------------------------------------
      1.80422      0.21932      8.07434        -0.002183     -0.001417      0.019507
     -0.32410      7.50789      1.25640         0.002104      0.003364     -0.002268
     -0.32170      7.94141      9.46882         0.001111     -0.014204     -0.008951
     -0.09002      2.12349      7.31280         0.001061      0.003285     -0.015030
      1.72028      4.56349      9.26030         0.009047      0.018382     -0.035324
      2.11407     -0.12249      5.40054         0.005238      0.015407      0.006326
      1.53822      3.22317      4.67159        -0.013917     -0.021697      0.009224
     -0.13343      5.92470      6.31209        -0.007205     -0.009032     -0.007127
     -0.11821      0.98279      2.72335        -0.007057     -0.014435      0.016994
      1.58684      6.26264      2.87166        -0.007992      0.019768      0.004446
     -0.13825      4.31972      7.89421        -0.013928      0.012066      0.010365
      1.73272      6.51362      5.14582         0.013826     -0.006925     -0.015302
     -0.14240      1.63782      5.02745         0.011805      0.010987     -0.013014
      1.66570      3.99127      2.51666         0.007106     -0.016661     -0.025691
     -0.20511      2.97959      1.17988         0.000984      0.001115      0.055844
 -----------------------------------------------------------------------------------
    total drift:                               -0.002231      0.000373     -0.001383
